# Excerpts of the magnetic runs: Sr6Eu3Mn2CoCl24 (part 2 of 2)

These runs are our DFT code's, and start from VASP's structure. Unless another functional is named they are based on r²SCAN, with a Hubbard U where the polymorph has one.

The nominal charges in Sr6Eu3Mn2CoCl24 are Sr +2, Eu +2, Mn +2, Co +2 and Cl -1.

Our DFT code, linear response in r²SCAN+U, polymorph S970, in a first state, with U in = Co 4.0 eV, Eu 4.0 eV, Mn 4.0 eV, cell repeated 1×1×1
Crystal: 36 atoms, lattice volume = 876.883 Å³
Mn (atom 24 and its equivalents): n₀ = 5.2030, χ₀ = -0.0498 eV⁻¹, χ = -0.0436 eV⁻¹, U = 2.850 eV
Mn (atom 25 and its equivalents): n₀ = 5.1997, χ₀ = -0.0471 eV⁻¹, χ = -0.0417 eV⁻¹, U = 2.766 eV
Co (atom 26 and its equivalents): n₀ = 7.2332, χ₀ = -0.0786 eV⁻¹, χ = -0.0595 eV⁻¹, U = 4.083 eV
Eu (atom 33 and its equivalents): n₀ = 7.0044, χ₀ = -0.0065 eV⁻¹, χ = -0.0066 eV⁻¹, U = -0.674 eV
Eu (atom 34 and its equivalents): n₀ = 7.0047, χ₀ = -0.0056 eV⁻¹, χ = -0.0056 eV⁻¹, U = -0.299 eV
Eu (atom 35 and its equivalents): n₀ = 7.0050, χ₀ = -0.0055 eV⁻¹, χ = -0.0055 eV⁻¹, U = -1.534 eV

Mean energy of the shell's filled levels (eV), polymorph S970, and the U at which r²SCAN+U meets HSE06: U in + (HSE06 − at U in) / (at U in + 1 − at U in)
element  measured from                       HSE06  at U in  at U in + 1  U (eV)
Eu       the mean of the filled Cl p levels  4.273  3.595    3.107        2.61

Our DFT code, linear response in r²SCAN+U, polymorph S970, in the lowest state of the search below, with U in = Co 4.08 eV, Eu 2.61 eV, Mn 2.81 eV, cell repeated 1×1×1
Crystal: 36 atoms, lattice volume = 876.883 Å³
Mn (atom 24 and its equivalents): n₀ = 5.2264, χ₀ = -0.0582 eV⁻¹, χ = -0.0496 eV⁻¹, U = 2.998 eV
Mn (atom 25 and its equivalents): n₀ = 5.2222, χ₀ = -0.0550 eV⁻¹, χ = -0.0474 eV⁻¹, U = 2.920 eV
Co (atom 26 and its equivalents): n₀ = 7.2095, χ₀ = -0.0677 eV⁻¹, χ = -0.0533 eV⁻¹, U = 3.980 eV
Eu (atom 33 and its equivalents): n₀ = 7.0026, χ₀ = -0.0092 eV⁻¹, χ = -0.0091 eV⁻¹, U = 0.300 eV
Eu (atom 34 and its equivalents): n₀ = 7.0037, χ₀ = -0.0075 eV⁻¹, χ = -0.0074 eV⁻¹, U = 0.367 eV
Eu (atom 35 and its equivalents): n₀ = 7.0039, χ₀ = -0.0075 eV⁻¹, χ = -0.0075 eV⁻¹, U = -0.792 eV

Mean energy of the shell's filled levels (eV), polymorph S970, and the U at which r²SCAN+U meets HSE06: U in + (HSE06 − at U in) / (at U in + 1 − at U in)
element  measured from                       HSE06  at U in  at U in + 1  U (eV)
Eu       the mean of the filled Cl p levels  4.273  4.271    3.785        2.61

U by element, polymorph S970. The U used comes from the state before the last search, as the mean over that element's sites, and the last column is how far it moves when recalculated in that search's lowest state
element  U used (eV)  from              change (eV)
Co       4.08         linear response   -0.1
Eu       2.61         matched to HSE06  0.0
Mn       2.81         linear response   0.15

Occupation-matrix control in r²SCAN+U, polymorph S970, Mn with 5 electrons: 5 of 5 starts converged (the shell has 1 high-spin filling), and the lowest 5 are listed
start                        above lowest (eV an ion)  gap (eV)  moments (μB)
↑ xz yz xy, ↓ xz yz          0.0000                    1.00      Mn -4.40,-4.48 Co +2.73 Eu |m| 6.87 to 6.88
↑ z2 xz yz x2-y2 xy, ↓ none  0.0852                    0.61      Mn +4.40,+4.48 Co +2.72 Eu |m| 6.88 to 6.88
↑ z2 xz yz xy, ↓ xz          0.0852                    0.61      Mn +4.40,+4.48 Co +2.72 Eu |m| 6.88 to 6.88
↑ xz yz xy, ↓ xz xy          1.3182                    0.61      Mn +0.89,+4.48 Co +2.72 Eu |m| 6.87 to 6.88
↑ xz yz x2-y2 xy, ↓ xz       1.3200                    0.09      Mn +4.40,+2.91 Co +2.72 Eu |m| 6.83 to 6.86

Occupation-matrix control in r²SCAN+U, polymorph S970, Co with 7 electrons: 12 of 12 starts converged (the shell has 10 high-spin fillings), and the lowest 10 are listed
start                            above lowest (eV an ion)  gap (eV)  moments (μB)
↑ z2 xz yz xy, ↓ xz yz xy        0.0000                    1.00      Mn +4.40,+4.48 Co +2.73 Eu |m| 6.88 to 6.88
↑ z2 xz yz x2-y2 xy, ↓ x2-y2 xy  0.0016                    1.01      Mn +4.40,+4.48 Co +2.73 Eu |m| 6.88 to 6.88
↑ xz yz x2-y2 xy, ↓ xz yz xy     0.0347                    0.98      Mn +4.40,+4.48 Co +2.74 Eu |m| 6.88 to 6.88
↑ z2 xz yz x2-y2 xy, ↓ yz xy     0.1730                    0.61      Mn +4.40,+4.48 Co +2.72 Eu |m| 6.88 to 6.88
↑ z2 xz yz x2-y2 xy, ↓ xz xy     0.2077                    0.57      Mn +4.40,+4.48 Co +2.72 Eu |m| 6.88 to 6.88
↑ z2 xz yz x2-y2 xy, ↓ xz yz     0.2412                    0.51      Mn +4.40,+4.48 Co +2.73 Eu |m| 6.88 to 6.88
↑ z2 xz yz x2-y2 xy, ↓ z2 xz     0.4733                    0.99      Mn +4.40,+4.48 Co +2.76 Eu |m| 6.88 to 6.88
↑ z2 xz yz x2-y2 xy, ↓ xz x2-y2  0.4734                    0.98      Mn +4.40,+4.48 Co +2.76 Eu |m| 6.88 to 6.88
↑ z2 xz yz x2-y2 xy, ↓ yz x2-y2  0.5043                    0.93      Mn +4.40,+4.48 Co +2.77 Eu |m| 6.88 to 6.88
↑ z2 xz yz x2-y2 xy, ↓ z2 yz     0.5043                    0.93      Mn +4.40,+4.48 Co +2.77 Eu |m| 6.88 to 6.88

Occupation-matrix control in r²SCAN+U, polymorph S970, Eu with 7 electrons: 1 of 1 starts converged (its two orbital bases give 1 distinct high-spin filling), and the lowest 1 are listed
start                                              above lowest (eV an ion)  gap (eV)  moments (μB)
↑ x3 y3 z3 x(y2-z2) y(z2-x2) z(x2-y2) xyz, ↓ none  0.0000                    0.61      Mn +4.40,+4.48 Co +2.72 Eu |m| 6.88 to 6.88

U-ramping in r²SCAN+U, polymorph S970
share of U  E (eV)        gap (eV)
0           -86702.87869  0.024
0.1         -86702.63395  0.027
0.2         -86702.39709  0.031
0.4         -86701.95225  0.046
0.6         -86701.57718  0.095
0.8         -86701.29566  0.452
1           -86701.03381  0.99

The routes to the ground state at that U, polymorph S970. Each is named for its start, which the run is free to leave. The fillings tried have the nominal charge's count of electrons, or one within an electron of it. Where none of them beat the state that the search began with, an element's lowest filling is that state's
route                          E (eV)        gap (eV)  moments (μB)
lowest of all                  -86701.03437  0.998     Mn +4.40,+4.48 Co +2.73 Eu +6.88,+6.88,+6.88
each element's lowest filling  -86701.03437  0.998     Mn +4.40,+4.48 Co +2.73 Eu +6.88,+6.88,+6.88
Our code's search              -86701.01459  0.953     Mn +4.40,+4.48 Co +2.74 Eu +6.88,+6.88,+6.88
U-ramping                      -86701.03381  0.99      Mn +4.40,+4.48 Co +2.73 Eu +6.88,+6.88,+6.88

Unlike fillings after relaxation of the cell and atoms in r²SCAN+U+D4, polymorph S970. The spin orders are calculated on filling 1
state      atoms  volume (Å³ an atom)  space group  E (eV)        gap (eV)  moments (μB)
filling 1  36     25.112               P1           -86704.37106  1.427     Mn +4.44,+4.51 Co +2.73 Eu +6.90,+6.89,+6.89
filling 2  36     25.112               P1           -86704.37105  1.426     Mn +4.44,+4.51 Co +2.73 Eu +6.90,+6.89,+6.89

The primitive cell to which the supercells and wavevectors below refer, and its spins, polymorph S970
a =   8.7360   0.0018  -0.0154  (Å; length 8.736)
b =  -0.2051   8.8734   0.0030  (Å; length 8.876)
c =  -1.8616  -1.4303  11.6649  (Å; length 11.899)
element  fractional position   moment (μB)
Mn       0.2931 0.8669 0.3054  +4.44
Mn       0.2578 0.5706 0.0598  +4.51
Co       0.5398 0.8828 0.8163  +2.73
Eu       0.7362 0.0891 0.6093  +6.90
Eu       0.9538 0.2832 0.3503  +6.89
Eu       0.8003 0.4558 0.8979  +6.89

Collinear spin orders in r²SCAN+U, polymorph S970: the lowest 14 of 36, each against parallel spins in its own supercell (rows of the matrix on the primitive cell)
supercell    spins         above parallel (meV a primitive cell)  gap (eV)
101/011/002  udddduduuuud  -5.771                                 1.45
100/011/002  udddduduuuud  -5.597                                 1.45
101/011/002  uddduuduuudd  -5.380                                 1.45
100/020/001  udddduduuuud  -5.260                                 1.45
101/010/002  udduuuduuddd  -5.090                                 1.46
100/010/001  udduud        -5.040                                 1.45
100/010/001  udduuu        -4.787                                 1.45
100/010/001  uuduuu        -4.765                                 1.45
100/010/001  uddudd        -3.997                                 1.45
101/011/002  uduuuududddd  -3.955                                 1.46
101/011/002  uudddddduuuu  -3.898                                 1.45
100/010/001  ududdd        -3.856                                 1.46
100/010/001  ududdu        -3.082                                 1.45
100/010/001  uududd        -3.060                                 1.45

The order that is called the lowest from here on, polymorph S970
udddduduuuud in 101/011/002

Heisenberg fit, E = −Σ J s·s′ over pairs of unit spins within 7.0 Å, polymorph S970: 36 orders, rms energy 3.287 meV, rms miss of an order that is left out 0.421 meV
pair   distance (Å)  pairs a cell  J (meV)         error (meV)
Co–Eu  3.82–3.82     1             -2.286          0.058
Co–Eu  4.59–4.59     1             -0.231          0.055
Co–Eu  5.44–5.44     1             0.445           0.055
Co–Mn  5.10–5.10     1             -0.098          0.057
Co–Mn  6.10–6.10     1             -0.214          0.057
Co–Mn  6.53–6.53     1             0.001           0.056
Eu–Eu  4.36–4.41     2             0.311           0.033
Eu–Eu  5.73–5.73     1             not determined
Eu–Eu  6.87–6.91     2             not determined
Eu–Mn  4.20–4.20     1             -0.213          0.060
Eu–Mn  4.82–4.82     1             0.107           0.062
Eu–Mn  5.05–5.05     1             0.402           0.056
Eu–Mn  5.46–5.49     2             0.235           0.034
Eu–Mn  6.03–6.03     1             0.052           0.064
Eu–Mn  6.63–6.71     3             0.063           0.034
Mn–Mn  3.67–3.67     1             -0.381          0.056

Our DFT code, HSE06, polymorph S970, the lowest order, run in supercell 101/011/002
Crystal: 72 atoms, lattice volume = 1808.046 Å³
Magnetization: 0.0000 μB (326.0000 up, 326.0000 down)
Absolute magnetization: 68.4552 μB (∫|ρ↑−ρ↓|, with the PAW one-centre terms)
E sigma→0 (E₀):  -173024.855177 eV

Our DFT code, HSE06, polymorph S970, a rival (uddduuduuudd in 101/011/002), run in supercell 101/011/002
Crystal: 72 atoms, lattice volume = 1808.046 Å³
Magnetization: 0.0000 μB (326.0000 up, 326.0000 down)
Absolute magnetization: 68.4343 μB (∫|ρ↑−ρ↓|, with the PAW one-centre terms)
E sigma→0 (E₀):  -173024.855001 eV

That rival above the lowest order, polymorph S970. It is the closest among the orders that fit one supercell with the lowest, kept their moments before the hybrid and differ from it in the fitted pairs' alignments. The hybrid's difference is rounded to a hundredth of a meV
functional  meV a primitive cell
r²SCAN+U    0.391
HSE06       0.090
other orders that lie below that rival in r²SCAN+U and weren't run in HSE06: 1, the nearest within 0.175 meV of the lowest



The lowest order after its own relaxation in r²SCAN+U+D4, polymorph S970. A supercell has its own k-mesh, so this energy doesn't compare with the primitive cell's
state         atoms  volume (Å³ an atom)  space group  E (eV)         gap (eV)  moments (μB)
lowest order  72     25.103               P1           -173408.75792  1.449     Mn +4.44,-4.51,-4.44,+4.51 Co -2.72,+2.72 Eu -6.90,-6.89,+6.89,+6.90,+6.89,-6.89



Our DFT code, the lowest of the runs with spin–orbit coupling, polymorph S970. Fully relativistic potentials give this energy a zero of its own.
  R²SCAN+U gives a shell that isn't half full too little orbital moment, in an f shell by several times, so its orbital and total
  moments here are unreliable
Magnetization: |M| = 0.0000 μB,  M = (-0.0000, -0.0000, -0.0000) μB
E sigma→0 (E₀):  -173217.044898 eV
--- Hubbard shell moments (per corrected site; Tr N in electrons; μ in μ_B) ---
  shell 0 (Mn): Tr N=5.2145  μ_S=(+4.7490, +0.0000, +0.0000)  μ_L=(+0.0022, -0.0002, -0.0002)  μ=(+4.7512, -0.0002, -0.0002)
  shell 1 (Mn): Tr N=5.2121  μ_S=(-4.7580, +0.0000, +0.0000)  μ_L=(-0.0022, -0.0001, +0.0001)  μ=(-4.7602, -0.0001, +0.0001)
  shell 2 (Co): Tr N=7.2140  μ_S=(-2.7654, +0.0000, -0.0001)  μ_L=(-0.0950, +0.0012, -0.0044)  μ=(-2.8604, +0.0012, -0.0045)
  shell 3 (Eu): Tr N=7.0001  μ_S=(-6.9432, +0.0000, -0.0000)  μ_L=(-0.0040, -0.0004, +0.0007)  μ=(-6.9472, -0.0004, +0.0007)
  shell 4 (Eu): Tr N=7.0038  μ_S=(-6.9495, -0.0000, +0.0000)  μ_L=(-0.0066, +0.0001, -0.0004)  μ=(-6.9561, +0.0001, -0.0003)
  (the other shells' lines are left out)

Our DFT code, high-frequency dielectric tensor by linear response in HSE06, polymorph S970, and the hybrid's share of exact exchange
  3.114   -0.019    0.031
 -0.019    3.110    0.012
  0.031    0.012    3.083
3 / trace = 3 / 9.308 = 0.322
Our DFT code warned that the k-mesh looks too coarse for this response.

On the structure relaxed in r2SCAN+EpsX+D4, polymorph S970 (72 atoms, P1, 24.87 Å³ an atom). The gaps are between the points of a coarse k-mesh, and so are upper limits
method and order                E (eV)         gap (eV)  net moment (μB)  moments (μB)
r2SCAN+EpsX+D4, lowest order    -173379.56954  4.874     0.0              Mn +4.47,-4.54,-4.47,+4.54 Co -2.75,+2.75 Eu -6.93,-6.92,+6.92,+6.93,+6.92,-6.92
r2SCAN+EpsX+D4, parallel spins  -173379.56152  4.867     68.0             Mn +4.47,+4.54,+4.47,+4.54 Co +2.75,+2.75 Eu +6.93,+6.92,+6.93,+6.93,+6.92,+6.93
HSE06+D4, lowest order          -173039.98548  2.03      0.0              Mn +4.41,-4.48,-4.41,+4.48 Co -2.69,+2.69 Eu -6.91,-6.89,+6.90,+6.91,+6.89,-6.90

The lowest order's own cell after that relaxation, and its moments over 0.3 μB, polymorph S970
a =   8.4985   8.8404  -0.0087  (Å; length 12.263)
b =   8.9147  -8.8441  -0.0186  (Å; length 12.557)
c =  -6.8542   1.4237 -11.6182  (Å; length 13.564)
element  fractional position   moment (μB)
Mn       0.4267 0.5615 0.6951  +4.47
Mn       0.3844 0.8132 0.9400  -4.54
Co       0.3032 0.4204 0.1836  -2.75
Eu       0.1075 0.0192 0.3911  -6.93
Eu       0.4453 0.1607 0.6503  -6.92
Eu       0.1795 0.7227 0.1020  +6.92
Mn       0.9267 0.0615 0.6951  -4.47
Mn       0.8844 0.3132 0.9400  +4.54
Co       0.8032 0.9204 0.1836  +2.75
Eu       0.6075 0.5192 0.3911  +6.93
Eu       0.9453 0.6607 0.6503  +6.92
Eu       0.6795 0.2227 0.1020  -6.92

Starting structure, polymorph S981 (state S961), from a relaxation in r²SCAN+rVV10 that didn't meet its tolerances
atoms  volume (Å³ an atom)
36     24.772

Our DFT code, linear response in r²SCAN+U, polymorph S981, in a first state, with U in = Co 4.0 eV, Eu 4.0 eV, Mn 4.0 eV, cell repeated 1×1×1
Crystal: 36 atoms, lattice volume = 891.798 Å³
Mn (atom 24 and its equivalents): n₀ = 5.1854, χ₀ = -0.0475 eV⁻¹, χ = -0.0420 eV⁻¹, U = 2.759 eV
Mn (atom 25 and its equivalents): n₀ = 5.1953, χ₀ = -0.0468 eV⁻¹, χ = -0.0415 eV⁻¹, U = 2.754 eV
Co (atom 26 and its equivalents): n₀ = 7.2078, χ₀ = -0.0708 eV⁻¹, χ = -0.0554 eV⁻¹, U = 3.923 eV
Eu (atom 33 and its equivalents): n₀ = 7.0042, χ₀ = -0.0063 eV⁻¹, χ = -0.0063 eV⁻¹, U = 1.908 eV
Eu (atom 34 and its equivalents): n₀ = 7.0050, χ₀ = -0.0054 eV⁻¹, χ = -0.0055 eV⁻¹, U = -2.511 eV
Eu (atom 35 and its equivalents): n₀ = 7.0045, χ₀ = -0.0063 eV⁻¹, χ = -0.0064 eV⁻¹, U = -1.102 eV

Mean energy of the shell's filled levels (eV), polymorph S981, and the U at which r²SCAN+U meets HSE06: U in + (HSE06 − at U in) / (at U in + 1 − at U in)
element  measured from                       HSE06  at U in  at U in + 1  U (eV)
Eu       the mean of the filled Cl p levels  4.349  3.68     3.191        2.63

Our DFT code, linear response in r²SCAN+U, polymorph S981, in the lowest state of an earlier search, with U in = Co 3.92 eV, Eu 2.63 eV, Mn 2.76 eV, cell repeated 1×1×1
Crystal: 36 atoms, lattice volume = 891.798 Å³
Mn (atom 24 and its equivalents): n₀ = 5.2093, χ₀ = -0.0567 eV⁻¹, χ = -0.0496 eV⁻¹, U = 2.505 eV
Mn (atom 25 and its equivalents): n₀ = 5.2187, χ₀ = -0.0552 eV⁻¹, χ = -0.0485 eV⁻¹, U = 2.474 eV
Co (atom 26 and its equivalents): n₀ = 7.2105, χ₀ = -0.0923 eV⁻¹, χ = -0.0578 eV⁻¹, U = 5.020 eV
Eu (atom 33 and its equivalents): n₀ = 7.0028, χ₀ = -0.0359 eV⁻¹, χ = -0.0125 eV⁻¹, U = 48.714 eV
Eu (atom 34 and its equivalents): n₀ = 7.0040, χ₀ = -0.0073 eV⁻¹, χ = -0.0074 eV⁻¹, U = -1.243 eV
Eu (atom 35 and its equivalents): n₀ = 7.0029, χ₀ = -0.0120 eV⁻¹, χ = -0.0100 eV⁻¹, U = 16.459 eV

Mean energy of the shell's filled levels (eV), polymorph S981, and the U at which r²SCAN+U meets HSE06: U in + (HSE06 − at U in) / (at U in + 1 − at U in)
element  measured from                       HSE06  at U in  at U in + 1  U (eV)
Eu       the mean of the filled Cl p levels  4.349  4.338    3.859        2.61

Our DFT code, linear response in r²SCAN+U, polymorph S981, in the lowest state of an earlier search, with U in = Co 5.02 eV, Eu 2.61 eV, Mn 2.49 eV, cell repeated 1×1×1
Crystal: 36 atoms, lattice volume = 891.798 Å³
Mn (atom 24 and its equivalents): n₀ = 5.2149, χ₀ = -0.0589 eV⁻¹, χ = -0.0512 eV⁻¹, U = 2.552 eV
Mn (atom 25 and its equivalents): n₀ = 5.2241, χ₀ = -0.0572 eV⁻¹, χ = -0.0500 eV⁻¹, U = 2.521 eV
Co (atom 26 and its equivalents): n₀ = 7.1813, χ₀ = -0.0582 eV⁻¹, χ = -0.0483 eV⁻¹, U = 3.509 eV
Eu (atom 33 and its equivalents): n₀ = 7.0027, χ₀ = -0.0087 eV⁻¹, χ = -0.0086 eV⁻¹, U = 1.380 eV
Eu (atom 34 and its equivalents): n₀ = 7.0039, χ₀ = -0.0074 eV⁻¹, χ = -0.0074 eV⁻¹, U = -1.225 eV
Eu (atom 35 and its equivalents): n₀ = 7.0028, χ₀ = -0.0089 eV⁻¹, χ = -0.0089 eV⁻¹, U = -0.231 eV

Mean energy of the shell's filled levels (eV), polymorph S981, and the U at which r²SCAN+U meets HSE06: U in + (HSE06 − at U in) / (at U in + 1 − at U in)
element  measured from                       HSE06  at U in  at U in + 1  U (eV)
Eu       the mean of the filled Cl p levels  4.35   4.349    3.87         2.61

Our DFT code, linear response in r²SCAN+U, polymorph S981, in the lowest state of the search below, with U in = Co 3.51 eV, Eu 2.61 eV, Mn 2.54 eV, cell repeated 1×1×1
Crystal: 36 atoms, lattice volume = 891.798 Å³
Mn (atom 24 and its equivalents): n₀ = 5.2139, χ₀ = -0.0585 eV⁻¹, χ = -0.0510 eV⁻¹, U = 2.533 eV
Mn (atom 25 and its equivalents): n₀ = 5.2231, χ₀ = -0.0568 eV⁻¹, χ = -0.0497 eV⁻¹, U = 2.501 eV
Co (atom 26 and its equivalents): n₀ = 7.2179, χ₀ = -0.2740 eV⁻¹, χ = -0.0617 eV⁻¹, U = 7.964 eV
Eu (atom 33 and its equivalents): n₀ = 7.0028, χ₀ = -0.2606 eV⁻¹, χ = -0.0238 eV⁻¹, U = 34.728 eV
Eu (atom 34 and its equivalents): n₀ = 7.0039, χ₀ = -0.0074 eV⁻¹, χ = -0.0074 eV⁻¹, U = -0.618 eV
Eu (atom 35 and its equivalents): n₀ = 7.0028, χ₀ = -0.0682 eV⁻¹, χ = -0.0147 eV⁻¹, U = 51.234 eV

Mean energy of the shell's filled levels (eV), polymorph S981, and the U at which r²SCAN+U meets HSE06: U in + (HSE06 − at U in) / (at U in + 1 − at U in)
element  measured from                       HSE06  at U in  at U in + 1  U (eV)
Eu       the mean of the filled Cl p levels  4.35   4.349    3.87         2.61



Occupation-matrix control in r²SCAN+U, polymorph S981, Mn with 5 electrons: 5 of 5 starts converged (the shell has 1 high-spin filling), and the lowest 5 are listed. Heights are counted from the state that the search began with, which lies below them all
start                        above lowest (eV an ion)  gap (eV)  moments (μB)
↑ xz yz x2-y2 xy, ↓ yz       0.0117                    0.33      Mn +4.43,+4.46 Co +2.69 Eu |m| 6.88 to 6.88
↑ z2 xz yz xy, ↓ yz          1.0157                    0.35      Mn +4.43,+2.72 Co +2.69 Eu |m| 6.87 to 6.88
↑ z2 xz yz x2-y2 xy, ↓ none  1.2236                    0.34      Mn +4.43,-0.92 Co +2.69 Eu |m| 6.88 to 6.88
↑ xz yz xy, ↓ yz xy          2.4862                    0.28      Mn +0.90,+0.92 Co +2.69 Eu |m| 6.87 to 6.88
↑ xz yz xy, ↓ xz yz          2.4869                    0.31      Mn +0.91,+0.92 Co +2.69 Eu |m| 6.87 to 6.88

Occupation-matrix control in r²SCAN+U, polymorph S981, Co with 7 electrons: 12 of 12 starts converged (the shell has 10 high-spin fillings), and the lowest 10 are listed
start                            above lowest (eV an ion)  gap (eV)  moments (μB)
↑ z2 xz yz x2-y2 xy, ↓ yz xy     0.0000                    0.35      Mn +4.43,+4.46 Co -2.68 Eu |m| 6.87 to 6.88
↑ z2 xz yz x2-y2 xy, ↓ x2-y2 xy  0.0039                    0.30      Mn +4.43,+4.46 Co -2.68 Eu |m| 6.87 to 6.88
↑ z2 xz yz xy, ↓ xz yz xy        0.0125                    0.29      Mn +4.43,+4.46 Co +2.69 Eu |m| 6.88 to 6.89
↑ z2 xz yz x2-y2 xy, ↓ xz x2-y2  0.0127                    0.30      Mn +4.43,+4.46 Co +2.69 Eu |m| 6.88 to 6.88
↑ z2 xz yz x2-y2 xy, ↓ xz yz     0.0274                    0.35      Mn +4.43,+4.46 Co +2.69 Eu |m| 6.88 to 6.88
↑ z2 xz yz x2-y2 xy, ↓ yz x2-y2  0.0301                    0.42      Mn +4.43,+4.46 Co +2.70 Eu |m| 6.88 to 6.88
↑ xz yz x2-y2 xy, ↓ xz yz xy     0.1399                    0.12      Mn +4.43,+4.46 Co +2.64 Eu |m| 6.86 to 6.88
↑ z2 xz yz x2-y2 xy, ↓ xz xy     3.1033                    0.01      Mn +4.43,-0.91 Co -1.48 Eu |m| 6.72 to 6.75
↑ z2 xz yz x2-y2 xy, ↓ z2 x2-y2  4.0262                    0.05      Mn +4.43,+4.46 Co -2.47 Eu |m| 2.72 to 6.88
↑ z2 xz yz x2-y2 xy, ↓ z2 yz     6.3017                    0.06      Mn +4.43,+0.91 Co +2.54 Eu |m| 1.19 to 6.88

Occupation-matrix control in r²SCAN+U, polymorph S981, Eu with 7 electrons: 1 of 1 starts converged (its two orbital bases give 1 distinct high-spin filling), and the lowest 1 are listed. Heights are counted from the state that the search began with, which lies below them all
start                                              above lowest (eV an ion)  gap (eV)  moments (μB)
↑ x3 y3 z3 x(y2-z2) y(z2-x2) z(x2-y2) xyz, ↓ none  0.0042                    0.25      Mn +4.43,+4.46 Co +2.69 Eu |m| 6.88 to 6.88

U-ramping in r²SCAN+U, polymorph S981
share of U  E (eV)        gap (eV)
0           -86703.03975  0.041
0.1         -86702.81276  0.044
0.2         -86702.5905   0.044
0.4         -86702.16482  0.051
0.6         -86701.76556  0.061
0.8         -86701.40849  0.084
1           -86701.08871  0.235

The routes to the ground state at that U, polymorph S981. Each is named for its start, which the run is free to leave. The fillings tried have the nominal charge's count of electrons, or one within an electron of it. Where none of them beat the state that the search began with, an element's lowest filling is that state's
route                          E (eV)        gap (eV)  moments (μB)
lowest of all                  -86701.14866  0.369     Mn +4.43,+4.46 Co -2.68 Eu +6.88,+6.88,+6.87
each element's lowest filling  -86701.14866  0.369     Mn +4.43,+4.46 Co -2.68 Eu +6.88,+6.88,+6.87
Our code's search              -86701.14368  0.293     Mn +4.43,+4.46 Co -2.68 Eu +6.88,+6.88,+6.87
U-ramping                      -86701.08871  0.235     Mn -4.43,+4.46 Co -2.68 Eu +6.88,+6.88,+6.87

Unlike fillings after relaxation of the cell and atoms in r²SCAN+U+D4, polymorph S981. The spin orders are calculated on filling 2
state      atoms  volume (Å³ an atom)  space group  E (eV)        gap (eV)  moments (μB)
filling 1  36     25.14                P1           -86704.46764  1.159     Mn +4.47,+4.49 Co +2.70 Eu +6.89,+6.89,+6.89
filling 2  36     25.086               P1           -86704.50541  1.179     Mn +4.47,+4.49 Co +2.70 Eu +6.89,+6.89,+6.89
filling 3  36     25.125               P1           -86702.02389  1.088     Mn +4.46,+0.92 Co +2.69 Eu +6.89,+6.90,+6.89

The same in HSE06+D4, polymorph S981
state      E (eV)        gap (eV)  moments (μB)
filling 2  -86519.95696  1.941     Mn +4.46,+4.48 Co +2.69 Eu +6.90,+6.90,+6.90
filling 1  -86519.91738  1.901     Mn +4.46,+4.47 Co +2.69 Eu +6.90,+6.90,+6.90
filling 3  -86517.28062  1.849     Mn +4.45,+0.93 Co +2.67 Eu +6.89,+6.90,+6.90

The primitive cell to which the supercells and wavevectors below refer, and its spins, polymorph S981
a =   8.7733   0.0126   0.0071  (Å; length 8.773)
b =  -0.5320   8.7789  -0.1491  (Å; length 8.796)
c =  -2.4156  -2.1055  11.7582  (Å; length 12.187)
element  fractional position   moment (μB)
Mn       0.2223 0.2295 0.7742  +4.47
Mn       0.0675 0.4086 0.2543  +4.49
Co       0.3373 0.6511 0.9936  +2.70
Eu       0.2711 0.9123 0.4299  +6.89
Eu       0.9853 0.6776 0.6801  +6.89
Eu       0.4342 0.4489 0.5608  +6.89

Collinear spin orders in r²SCAN+U, polymorph S981: the lowest 14 of 35, each against parallel spins in its own supercell (rows of the matrix on the primitive cell)
supercell    spins         above parallel (meV a primitive cell)  gap (eV)
101/010/002  uududddduduu  -4.040                                 1.19
100/010/001  uuduuu        -3.803                                 1.19
100/010/002  uuduuudduddd  -3.701                                 1.19
200/010/001  uududddduduu  -3.654                                 1.20
100/010/001  uuduud        -3.653                                 1.20
100/010/001  udddud        -1.639                                 1.19
100/010/001  uddddd        -1.213                                 1.18
100/011/002  uudduudduudd  -0.848                                 1.20
100/010/001  uuddud        -0.848                                 1.19
100/010/001  uudduu        0.607                                  1.19
100/011/002  udddudduuddu  0.804                                  1.20
100/011/002  uddududuudud  0.986                                  1.20
100/010/001  udduuu        1.087                                  1.20
100/010/001  uddddu        1.224                                  1.19

The order that is called the lowest from here on, polymorph S981
uududddduduu in 101/010/002

Heisenberg fit, E = −Σ J s·s′ over pairs of unit spins within 7.0 Å, polymorph S981: 35 orders, rms energy 3.652 meV, rms miss of an order that is left out 0.309 meV
pair   distance (Å)  pairs a cell  J (meV)  error (meV)
Co–Eu  4.46–4.46     1             -0.533   0.038
Co–Eu  5.51–5.56     2             0.213    0.025
Co–Mn  4.11–4.11     1             -1.448   0.043
Co–Mn  5.00–5.00     1             -0.100   0.041
Co–Mn  6.20–6.20     1             -0.148   0.041
Eu–Eu  4.74–4.83     2             0.176    0.022
Eu–Eu  4.88–4.96     3             0.171    0.017
Eu–Mn  4.15–4.15     1             -0.398   0.042
Eu–Mn  4.37–4.37     1             0.010    0.040
Eu–Mn  4.65–4.72     2             0.342    0.028
Eu–Mn  4.77–4.78     1             0.532    0.045
Eu–Mn  5.01–5.01     1             0.447    0.043
Eu–Mn  5.44–5.51     2             0.970    0.025
Mn–Mn  6.22–6.22     1             -0.022   0.040
Mn–Mn  6.70–6.70     1             -0.015   0.041

Our DFT code, HSE06, polymorph S981, the lowest order, run in supercell 101/010/002
Crystal: 72 atoms, lattice volume = 1806.202 Å³
Magnetization: 0.0000 μB (326.0000 up, 326.0000 down)
Absolute magnetization: 68.4698 μB (∫|ρ↑−ρ↓|, with the PAW one-centre terms)
E sigma→0 (E₀):  -173024.834060 eV

Our DFT code, HSE06, polymorph S981, a rival (uuduuu in 100/010/001), run in supercell 101/010/002
Crystal: 72 atoms, lattice volume = 1806.202 Å³
Magnetization: 56.0000 μB (354.0000 up, 298.0000 down)
Absolute magnetization: 68.4351 μB (∫|ρ↑−ρ↓|, with the PAW one-centre terms)
E sigma→0 (E₀):  -173024.831140 eV

That rival above the lowest order, polymorph S981. It is the closest among the orders that fit one supercell with the lowest, kept their moments before the hybrid and differ from it in the fitted pairs' alignments. The hybrid's difference is rounded to a hundredth of a meV
functional  meV a primitive cell
r²SCAN+U    0.237
HSE06       1.460

Classical Monte Carlo on the fitted couplings, without anisotropy, polymorph S981. The order parameter m is the root of the spins' share in their strongest wavevector, and the other columns are the largest cell's. χ is from the net moment's mean square with nothing subtracted, so in a cell with a net moment it grows with the cell
T (K)  m, 384 spins  m, 864 spins  m, 3600 spins  C (k_B a spin)  χ (μB/T a spin)  net moment / saturation  wavevector
0.396  0.695         0.660         0.595          1.00            15               0.014                    0.5 0 0.5
0.526  0.676         0.653         0.694          0.96            11.8             0.015                    0.5 0 0.5
0.698  0.750         0.671         0.737          0.98            14.7             0.019                    0.5 0 0.5
0.927  0.716         0.690         0.672          1.09            12.3             0.020                    0.5 0 0.5
1.23   0.630         0.633         0.588          1.29            9.81             0.021                    0.5 0 0.5
1.63   0.551         0.551         0.544          1.07            7.83             0.022                    0.4 0 0.5
2.02   0.515         0.466         0.475          1.12            8.99             0.026                    0.5 0 0.5
2.68   0.411         0.384         0.242          0.97            9.54             0.031                    0.4 0 0.5

Peaks in that Monte Carlo, polymorph S981
spins  peak of m's variance (K)  maximum of smoothed C (K)  its height (k_B a spin)
384    1.88                      0.369                      1.11
864    0.95                      0.425                      1.16
3600   1.25                      3.08                       1.14
peak of m's variance for 8 sets of couplings drawn from the fit's errors, each cooled through half as many temperatures, 384 spins (K): 2.25, 0.83, 1.53, 0.8, 1.43, 1.5, 1.15, 1.78
their standard deviation (K): 0.48
m at the lowest temperature (0.259 K), from the smallest cell to the largest: 0.700, 0.662, 0.604
the largest cell's strongest wavevector at the 23 temperatures below the peak: 0.5 0 0.5 at 23
its highest m there: 0.746

The lowest order after its own relaxation in r²SCAN+U+D4, polymorph S981. A supercell has its own k-mesh, so this energy doesn't compare with the primitive cell's
state         atoms  volume (Å³ an atom)  space group  E (eV)         gap (eV)  moments (μB)
lowest order  72     25.086               P1           -173409.01947  1.201     Mn +4.47,+4.49,-4.47,-4.49 Co -2.70,+2.70 Eu +6.89,-6.89,-6.89,-6.89,+6.89,+6.89



Our DFT code, the lowest of the runs with spin–orbit coupling, polymorph S981. Fully relativistic potentials give this energy a zero of its own.
  R²SCAN+U gives a shell that isn't half full too little orbital moment, in an f shell by several times, so its orbital and total
  moments here are unreliable
Magnetization: |M| = 0.0000 μB,  M = (+0.0000, -0.0000, +0.0000) μB
E sigma→0 (E₀):  -173217.289192 eV
--- Hubbard shell moments (per corrected site; Tr N in electrons; μ in μ_B) ---
  shell 0 (Mn): Tr N=5.2034  μ_S=(+3.3678, -0.0000, +3.3678)  μ_L=(+0.0014, +0.0001, +0.0010)  μ=(+3.3692, +0.0001, +3.3688)
  shell 1 (Mn): Tr N=5.2140  μ_S=(+3.3618, +0.0000, +3.3618)  μ_L=(+0.0015, +0.0000, +0.0015)  μ=(+3.3633, +0.0000, +3.3633)
  shell 2 (Co): Tr N=7.2230  μ_S=(-1.9471, +0.0001, -1.9470)  μ_L=(-0.0721, +0.0054, -0.0743)  μ=(-2.0191, +0.0055, -2.0213)
  shell 3 (Eu): Tr N=7.0033  μ_S=(+4.9123, +0.0000, +4.9123)  μ_L=(+0.0042, -0.0003, +0.0044)  μ=(+4.9165, -0.0003, +4.9167)
  shell 4 (Eu): Tr N=7.0030  μ_S=(-4.9126, +0.0000, -4.9126)  μ_L=(-0.0042, -0.0004, -0.0042)  μ=(-4.9168, -0.0004, -4.9168)
  (the other shells' lines are left out)

Our DFT code, high-frequency dielectric tensor by linear response in HSE06, polymorph S981, and the hybrid's share of exact exchange
  3.108   -0.016    0.039
 -0.016    3.130    0.035
  0.039    0.035    3.083
3 / trace = 3 / 9.321 = 0.322
Our DFT code warned that the k-mesh looks too coarse for this response.

On the structure relaxed in r2SCAN+EpsX+D4, polymorph S981 (72 atoms, P1, 24.858 Å³ an atom). The gaps are between the points of a coarse k-mesh, and so are upper limits
method and order                E (eV)         gap (eV)  net moment (μB)  moments (μB)
r2SCAN+EpsX+D4, lowest order    -173379.58144  4.841     0.0              Mn +4.50,+4.52,-4.50,-4.52 Co -2.74,+2.74 Eu +6.92,-6.93,-6.92,-6.92,+6.93,+6.92
r2SCAN+EpsX+D4, parallel spins  -173379.57497  4.825     68.0             Mn +4.50,+4.52,+4.50,+4.52 Co +2.74,+2.74 Eu +6.92,+6.93,+6.92,+6.92,+6.93,+6.92
HSE06+D4, lowest order          -173040.00342  1.973     0.0              Mn +4.45,+4.47,-4.45,-4.47 Co -2.68,+2.68 Eu +6.89,-6.90,-6.89,-6.89,+6.90,+6.89

The lowest order's own cell after that relaxation, and its moments over 0.3 μB, polymorph S981
a =   0.5299  -8.7514   0.1511  (Å; length 8.769)
b =  -6.3381   2.0894 -11.7306  (Å; length 13.496)
c =  11.1559   2.1153 -11.7170  (Å; length 16.316)
element  fractional position   moment (μB)
Mn       0.7698 0.0014 0.2240  +4.50
Mn       0.5915 0.3392 0.4069  +4.52
Co       0.3487 0.8346 0.1716  -2.74
Eu       0.0880 0.1496 0.4205  +6.92
Eu       0.3218 0.6671 0.6524  -6.93
Eu       0.5518 0.0027 0.4366  -6.92
Mn       0.7698 0.5014 0.7240  -4.50
Mn       0.5915 0.8392 0.9069  -4.52
Co       0.3487 0.3346 0.6716  +2.74
Eu       0.0880 0.6496 0.9205  -6.92
Eu       0.3218 0.1671 0.1524  +6.93
Eu       0.5518 0.5027 0.9366  +6.92
